# A search for the voltage window for S1: CeV3SbF20

Its self-consistent runs, the preliminary ones and those for corrections included. Energies and band edges depend on the cutoff and k-points, and different programs and functionals share no zero
| Program | Functional | Cutoff (eV) | Cell | Å³/atom | k-points | Energy (eV) | Pressure (GPa) | Largest force (eV/Å) |
| --- | --- | --- | --- | --- | --- | --- | --- | --- |
| VASP | r2scan+rvv10 (spin) | 500 | Sb1F5 | 14.772 | 11 | −53.83589 |  | 0.1006 |
| VASP | r2scan+rvv10 | 600 | Sb1F5 | 13.246 | 9 | −53.86921 | −0.037 | 0.0068 |
| VASP | r2scan+rvv10 | 600 | Sb1F5 | 13.246 | 42 | −53.87094 | 0.016 | 0.0086 |
| VASP | r2scan+rvv10 (spin) | 500 | Sb16F64 | 15.546 | 4 | −784.14560 |  | 0.1457 |
| VASP | r2scan+rvv10 | 600 | Sb16F64 | 15.085 | 3 | −783.97351 | 0.046 | 0.0108 |
| VASP | r2scan+rvv10 | 600 | Sb16F64 | 15.085 | 9 | −783.97576 | 0.038 | 0.0107 |
| VASP | r2scan+rvv10 (spin) | 500 | V2F8 | 12.833 | 16 | −85.36349 |  | 0.4376 |
| VASP | r2scan+rvv10 (spin) | 600 | V2F8 | 11.939 | 10 | −85.44828 | 0.031 | 0.0085 |
| VASP | r2scan+rvv10 | 500 | V2F8 | 11.939 | 16 | −84.23729 |  | 0.2111 |
| VASP | r2scan+rvv10 (spin) | 500 | V2F8 | 11.939 | 16 | −85.43526 |  | 0.0110 |
| VASP | r2scan+rvv10 (spin) | 500 | V2F8 | 11.939 | 16 | −85.44692 |  | 0.0308 |
| VASP | r2scan+rvv10 (spin) | 500 | V4F16 | 11.939 | 8 | −170.87920 |  | 0.0230 |
| VASP | r2scan+rvv10 (spin) | 500 | V2F8 | 11.939 | 16 | −85.42978 |  | 0.0276 |
| VASP | r2scan+rvv10 (spin) | 500 | V4F16 | 11.939 | 8 | −170.90248 |  | 0.0382 |
| VASP | r2scan+rvv10 (spin) | 500 | V4F16 | 11.939 | 10 | −170.87105 |  | 0.0351 |
| VASP | r2scan+rvv10 (spin) | 500 | V2F8 | 11.939 | 16 | −85.43452 |  | 0.0120 |
| VASP | r2scan+rvv10 (spin) | 600 | V4F16 | 11.939 | 30 | −170.92324 | −0.018 | 0.0387 |
| VASP | r2scan+rvv10 (spin) | 500 | V2F6 | 12.526 | 17 | −74.90308 |  | 0.2037 |
| VASP | r2scan+rvv10 (spin) | 600 | V2F6 | 11.891 | 17 | −74.95943 | −0.064 | 0.0160 |
| VASP | r2scan+rvv10 (spin) | 600 | V2F6 | 11.891 | 68 | −74.95831 | 0.041 | 0.0161 |
| VASP | r2scan+rvv10 | 500 | V2F6 | 11.891 | 30 | −72.20120 |  | 0.4452 |
| VASP | r2scan+rvv10 (spin) | 500 | V2F6 | 11.891 | 30 | −74.93872 |  | 0.0171 |
| VASP | r2scan+rvv10 (spin) | 500 | V2F6 | 11.891 | 30 | −74.87444 |  | 0.0696 |
| VASP | r2scan+rvv10 (spin) | 500 | V4F12 | 11.891 | 18 | −149.87251 |  | 0.0234 |
| VASP | r2scan+rvv10 (spin) | 500 | V4F12 | 11.891 | 18 | −149.78758 |  | 0.0323 |
| VASP | r2scan+rvv10 (spin) | 500 | V4F12 | 11.891 | 21 | −149.82417 |  | 0.0887 |
| VASP | r2scan+rvv10 (spin) | 500 | V2F6 | 11.891 | 39 | −74.93817 |  | 0.0201 |
| VASP | r2scan+rvv10 (spin) | 500 | V4F12 | 11.891 | 18 | −149.81755 |  | 0.0905 |
| VASP | r2scan+rvv10 (spin) | 500 | V2F6 | 11.891 | 33 | −74.93669 |  | 0.0158 |
| VASP | r2scan+rvv10 (spin) | 600 | V4F12 | 11.962 | 11 | −149.89900 | 0.122 | 0.0071 |
| VASP | r2scan+rvv10 (spin) | 500 | Li1Sb1F6 | 12.727 | 14 | −68.33746 |  | 0.0901 |
| VASP | r2scan+rvv10 | 600 | Li1Sb1F6 | 12.083 | 6 | −68.34948 | 0.024 | 0.0071 |
| VASP | r2scan+rvv10 | 600 | Li1Sb1F6 | 12.083 | 40 | −68.35054 | −0.007 | 0.0078 |
| VASP | r2scan+rvv10 (spin) | 500 | Li2V1F6 | 9.759 | 14 | −69.76553 |  | 0.3040 |
| VASP | r2scan+rvv10 (spin) | 600 | Li2V1F6 | 9.668 | 14 | −69.69979 | −0.038 | 0.0042 |
| VASP | r2scan+rvv10 (spin) | 600 | Li2V1F6 | 9.665 | 18 | −69.69955 | 0.012 | 0.0024 |
| VASP | r2scan+rvv10 | 500 | Li2V1F6 | 9.665 | 24 | −69.19486 |  | 0.0559 |
| VASP | r2scan+rvv10 (spin) | 500 | Li2V1F6 | 9.665 | 24 | −69.77542 |  | 0.1924 |
| VASP | r2scan+rvv10 (spin) | 500 | Li4V2F12 | 9.665 | 34 | −139.69819 |  | 0.3253 |
| VASP | r2scan+rvv10 (spin) | 500 | Li2V1F6 | 9.665 | 33 | −69.68731 |  | 0.0092 |
| VASP | r2scan+rvv10 (spin) | 500 | Li4V2F12 | 9.665 | 12 | −139.50723 |  | 0.2057 |
| VASP | r2scan+rvv10 (spin) | 500 | Li4V2F12 | 9.665 | 40 | −139.70603 |  | 0.3214 |
| VASP | r2scan+rvv10 (spin) | 500 | Li2V1F6 | 9.664 | 39 | −69.85965 |  | 0.2166 |
| VASP | r2scan+rvv10 (spin) | 500 | Li2V1F6 | 9.665 | 19 | −69.68743 |  | 0.0085 |
| VASP | r2scan+rvv10 (spin) | 500 | Li2V1F6 | 9.664 | 39 | −69.86974 |  | 0.1364 |
| VASP | r2scan+rvv10 (spin) | 500 | Li4V2F12 | 9.664 | 34 | −139.71133 |  | 0.2143 |
| VASP | r2scan+rvv10 (spin) | 500 | Li4V2F12 | 9.664 | 34 | −139.73684 |  | 0.1345 |
| VASP | r2scan+rvv10 (spin) | 600 | Li4V2F12 | 9.681 | 15 | −139.72479 | −0.021 | 0.0274 |
| VASP | r2scan+rvv10 (spin) | 500 | V2F6 | 12.355 | 13 | −74.90256 |  | 0.0092 |
| VASP | r2scan+rvv10 (spin) | 600 | V2F6 | 11.830 | 13 | −74.94147 | 0.071 | 0.0063 |
| VASP | r2scan+rvv10 (spin) | 600 | V2F6 | 11.830 | 32 | −74.94135 | 0.055 | 0.0063 |
| VASP | r2scan+rvv10 | 500 | V2F6 | 11.830 | 16 | −72.21303 |  | 0.3958 |
| VASP | r2scan+rvv10 (spin) | 500 | V2F6 | 11.830 | 16 | −74.92645 |  | 0.0226 |
| VASP | r2scan+rvv10 (spin) | 500 | V2F6 | 11.830 | 16 | −74.88356 |  | 0.0073 |
| VASP | r2scan+rvv10 (spin) | 500 | V4F12 | 11.830 | 20 | −149.82067 |  | 0.2571 |
| VASP | r2scan+rvv10 (spin) | 500 | V4F12 | 11.830 | 8 | −149.81091 |  | 0.0546 |
| VASP | r2scan+rvv10 (spin) | 500 | V2F6 | 11.830 | 16 | −74.92514 |  | 0.0229 |
| VASP | r2scan+rvv10 (spin) | 600 | V4F12 | 11.964 | 12 | −149.89790 | −0.209 | 0.0300 |
